# Powder patterns and thermal motion: Si3Sn2Se9O, polymorph F1-6

DFT here is VASP in r²SCAN+rVV10.

The nominal charges in Si3Sn2Se9O are Si +4, Sn +4, Se -2 and O -2.

Conventional cell of polymorph F1-6 at 300 K, from DFT's static cell and the learned potential's expansion by zero-point and thermal motion together
| Space group | a (Å) | b | c | α (°) | β | γ |
| --- | --- | --- | --- | --- | --- | --- |
| P1 | 4.797 | 15.760 | 18.413 | 113.0 | 96.1 | 98.2 |

Its highest X-ray peaks from 2θ = 3.1° to 70°, simulated for a wavelength of 1.5406 Å and lines 0.12° wide, each given by the reflection that adds the most at its top, and how far the learned potential's own cell would shift that
| h k l | d (Å) | 2θ (°) | Peak's height (highest = 100) | Shift in 2θ (°) |
| --- | --- | --- | --- | --- |
| 0 1 −1 | 14.046 | 6.29 | 38 | 0.03 |
| 0 1 2 | 6.171 | 14.34 | 100 | 0.20 |
| 1 3 −1 | 3.208 | 27.78 | 44 | 0.18 |
| 1 −4 0 | 3.150 | 28.31 | 88 | 0.28 |
| 1 1 −5 | 3.064 | 29.12 | 78 | 0.33 |
| 2 1 3 | 1.924 | 47.21 | 31 | 0.41 |

Mean square displacements in F1-6 at 300 K, in the learned potential (Å²)
| O | Si | Se | Sn |
| --- | --- | --- | --- |
| 0.0181 | 0.0155 | 0.0204 | 0.0181 |

Limits and warnings
Texture, absorption, anomalous scattering and diffuse scattering are left out.
No separate long-range electric term is added to the phonons, so the splitting of longitudinal from transverse optical modes is missing at Γ and rough near it.
